# HSE06 under pressure for F1-1: Na3Hg2HN6O19

Its self-consistent runs, the preliminary ones and those for corrections included. Energies and band edges depend on the cutoff and k-points, and different programs and functionals share no zero. A gap that is reported also takes in k-points off these meshes
| Program | Functional | Cutoff (eV) | Cell | Å³/atom | k-points | Energy (eV) | Band edges on its mesh (eV) | Pressure (GPa) | Largest force (eV/Å) |
| --- | --- | --- | --- | --- | --- | --- | --- | --- | --- |
| Our DFT code | r2scan+rvv10 | 500 | Na6Hg4N12H2O38 | 12.059 | 22 | −90413.03346 | 3.0290 6.0426 | 0.111 | 0.0018 |
| Our DFT code | r2scan+rvv10 | 500 | Na6Hg4N12H2O38 | 12.180 | 22 | −90413.02869 | 2.9262 5.9229 | −0.147 | 0.0017 |
| Our DFT code | r2scan+rvv10 | 500 | Na6Hg4N12H2O38 | 12.180 | 22 | −90413.02841 | 2.9348 5.9211 | −0.182 | 0.0015 |
| Our DFT code | r2scan+rvv10 | 500 | Na6Hg4N12H2O38 | 12.180 | 22 | −90413.03010 | 2.9338 5.9291 | −0.161 | 0.0018 |
| Our DFT code | r2scan+rvv10 | 500 | Na6Hg4N12H2O38 | 12.059 | 22 | −90413.02728 | 3.0343 6.0343 | 0.083 | 0.0020 |
| Our DFT code | r2scan+rvv10 | 500 | Na6Hg4N12H2O38 | 11.820 | 22 | −90412.99777 | 3.2342 6.2805 | 0.696 | 0.0024 |
| Our DFT code | r2scan+rvv10 | 500 | Na6Hg4N12H2O38 | 12.303 | 22 | −90413.01797 | 2.8316 5.8095 | −0.405 | 0.0022 |
| Our DFT code | hse06 | 500 | Na6Hg4N12H2O38 | 12.059 | 4 | −90319.48542 | 2.0936 6.5285 |  |  |
| Our DFT code | r2scan+rvv10 | 500 | Na6Hg4N12H2O38 | 11.820 | 8 | −90412.99773 | 3.2334 6.2805 |  |  |
| Our DFT code | r2scan+rvv10 | 500 | Na6Hg4N12H2O38 | 12.059 | 8 | −90413.03352 | 3.0236 6.0426 |  |  |
| Our DFT code | r2scan+rvv10 | 500 | Na6Hg4N12H2O38 | 12.303 | 8 | −90413.01803 | 2.8258 5.8095 |  |  |
| Our DFT code | hse06 | 500 | Na6Hg4N12H2O38 | 11.820 | 4 | −90319.22666 | 2.3059 6.7780 |  |  |
| Our DFT code | hse06 | 500 | Na6Hg4N12H2O38 | 12.059 | 4 | −90319.49507 | 2.0963 6.5379 |  |  |
| Our DFT code | hse06 | 500 | Na6Hg4N12H2O38 | 12.303 | 4 | −90319.70924 | 1.8945 6.3027 |  |  |
